# Phonons of S13 in DFT: Al2ZnW3O13

Calculated with VASP (r²SCAN+rVV10) and phonopy.

## The displacements

| Run | Atom | Displacement (Å) | Energy above the undisplaced cell (meV) | Restoring force over displacement (eV/Å²) | Electronic steps |
| --- | --- | --- | --- | --- | --- |
| 1 | O 1 | 0.0079 0.0071 0.0170 | 1.33 | 7.058 | 14 |
| 2 | O 1 | 0.0200 0.0001 −0.0000 | 1.78 | 7.772 | 13 |
| 3 | O 1 | −0.0015 0.0199 0.0000 | 7.29 | 36.386 | 13 |
| 4 | O 5 | 0.0079 0.0071 0.0170 | 4.67 | 23.587 | 10 |
| 5 | O 5 | 0.0200 0.0001 −0.0000 | 7.64 | 36.035 | 12 |
| 6 | O 5 | −0.0015 0.0199 0.0000 | 2.23 | 10.300 | 14 |
| 7 | O 9 | 0.0079 0.0071 0.0170 | 5.05 | 24.524 | 14 |
| 8 | O 9 | 0.0200 0.0001 −0.0000 | 3.17 | 16.962 | 14 |
| 9 | O 9 | −0.0015 0.0199 0.0000 | 3.12 | 16.383 | 13 |
| 10 | O 13 | 0.0079 0.0071 0.0170 | 1.47 | 7.322 | 12 |
| 11 | O 13 | 0.0200 0.0001 −0.0000 | 6.10 | 29.219 | 14 |
| 12 | O 13 | −0.0015 0.0199 0.0000 | 3.50 | 19.425 | 12 |
| 13 | O 17 | 0.0079 0.0071 0.0170 | 5.31 | 28.105 | 13 |
| 14 | O 17 | 0.0200 0.0001 −0.0000 | 1.94 | 11.470 | 13 |
| 15 | O 17 | −0.0015 0.0199 0.0000 | 2.99 | 15.579 | 14 |
| 16 | O 21 | 0.0079 0.0071 0.0170 | 3.91 | 19.338 | 14 |
| 17 | O 21 | 0.0200 0.0001 −0.0000 | 3.96 | 16.691 | 13 |
| 18 | O 21 | −0.0015 0.0199 0.0000 | 4.23 | 23.423 | 13 |
| 19 | O 25 | 0.0079 0.0071 0.0170 | 4.32 | 22.060 | 10 |
| 20 | O 25 | 0.0200 0.0001 −0.0000 | 4.27 | 22.620 | 13 |
| 21 | O 25 | −0.0015 0.0199 0.0000 | 2.15 | 11.274 | 13 |
| 22 | O 29 | 0.0079 0.0071 0.0170 | 2.97 | 16.429 | 14 |
| 23 | O 29 | 0.0200 0.0001 −0.0000 | 2.77 | 17.624 | 13 |
| 24 | O 29 | −0.0015 0.0199 0.0000 | 3.73 | 18.419 | 12 |
| 25 | O 33 | 0.0079 0.0071 0.0170 | 4.80 | 22.362 | 12 |
| 26 | O 33 | 0.0200 0.0001 −0.0000 | 3.16 | 14.196 | 14 |
| 27 | O 33 | −0.0015 0.0199 0.0000 | 3.31 | 14.222 | 12 |
| 28 | O 37 | 0.0079 0.0071 0.0170 | 3.63 | 18.647 | 12 |
| 29 | O 37 | 0.0200 0.0001 −0.0000 | 1.95 | 9.313 | 12 |
| 30 | O 37 | −0.0015 0.0199 0.0000 | 2.37 | 11.690 | 14 |
| 31 | O 41 | 0.0079 0.0071 0.0170 | 4.89 | 24.830 | 10 |
| 32 | O 41 | 0.0200 0.0001 −0.0000 | 6.53 | 31.636 | 13 |
| 33 | O 41 | −0.0015 0.0199 0.0000 | 5.27 | 27.307 | 13 |
| 34 | O 45 | 0.0079 0.0071 0.0170 | 6.49 | 31.891 | 13 |
| 35 | O 45 | 0.0200 0.0001 −0.0000 | 1.82 | 9.483 | 14 |
| 36 | O 45 | −0.0015 0.0199 0.0000 | 1.61 | 8.201 | 13 |
| 37 | O 49 | 0.0079 0.0071 0.0170 | 1.09 | 6.188 | 13 |
| 38 | O 49 | 0.0200 0.0001 −0.0000 | 4.05 | 20.786 | 13 |
| 39 | O 49 | −0.0015 0.0199 0.0000 | 6.72 | 35.047 | 14 |
| 40 | Al 53 | 0.0079 0.0071 0.0170 | 3.37 | 17.020 | 13 |
| 41 | Al 53 | 0.0200 0.0001 −0.0000 | 3.02 | 15.469 | 14 |
| 42 | Al 53 | −0.0015 0.0199 0.0000 | 3.47 | 17.092 | 13 |
| 43 | Al 57 | 0.0079 0.0071 0.0170 | 5.27 | 27.289 | 13 |
| 44 | Al 57 | 0.0200 0.0001 −0.0000 | 4.25 | 21.562 | 13 |
| 45 | Al 57 | −0.0015 0.0199 0.0000 | 2.94 | 14.605 | 14 |
| 46 | Zn 61 | 0.0079 0.0071 0.0170 | 3.07 | 13.589 | 14 |
| 47 | Zn 61 | 0.0200 0.0001 −0.0000 | 1.73 | 9.830 | 14 |
| 48 | Zn 61 | −0.0015 0.0199 0.0000 | 2.18 | 9.613 | 12 |
| 49 | W 65 | 0.0079 0.0071 0.0170 | 9.81 | 51.454 | 13 |
| 50 | W 65 | 0.0200 0.0001 −0.0000 | 11.69 | 62.600 | 13 |
| 51 | W 65 | −0.0015 0.0199 0.0000 | 11.63 | 60.380 | 14 |
| 52 | W 69 | 0.0079 0.0071 0.0170 | 11.94 | 55.992 | 14 |
| 53 | W 69 | 0.0200 0.0001 −0.0000 | 12.01 | 54.403 | 40 |
| 54 | W 69 | −0.0015 0.0199 0.0000 | 13.66 | 67.203 | 14 |
| 55 | W 73 | 0.0079 0.0071 0.0170 | 12.06 | 59.188 | 14 |
| 56 | W 73 | 0.0200 0.0001 −0.0000 | 10.46 | 53.838 | 14 |
| 57 | W 73 | −0.0015 0.0199 0.0000 | 11.82 | 53.898 | 13 |
| 58 | O 1 | −0.0079 −0.0071 −0.0170 | 1.54 | 7.328 | 13 |
| 59 | O 1 | −0.0200 −0.0001 0.0000 | 1.40 | 8.137 | 14 |
| 60 | O 1 | 0.0015 −0.0199 −0.0000 | 6.70 | 33.645 | 12 |
| 61 | O 5 | −0.0079 −0.0071 −0.0170 | 4.91 | 24.426 | 12 |
| 62 | O 5 | −0.0200 −0.0001 0.0000 | 7.28 | 38.634 | 13 |
| 63 | O 5 | 0.0015 −0.0199 −0.0000 | 1.83 | 10.026 | 14 |
| 64 | O 9 | −0.0079 −0.0071 −0.0170 | 4.83 | 24.839 | 12 |
| 65 | O 9 | −0.0200 −0.0001 0.0000 | 3.57 | 16.698 | 13 |
| 66 | O 9 | 0.0015 −0.0199 −0.0000 | 3.49 | 16.656 | 14 |
| 67 | O 13 | −0.0079 −0.0071 −0.0170 | 1.46 | 7.359 | 14 |
| 68 | O 13 | −0.0200 −0.0001 0.0000 | 5.94 | 31.013 | 13 |
| 69 | O 13 | 0.0015 −0.0199 −0.0000 | 4.34 | 19.781 | 14 |
| 70 | O 17 | −0.0079 −0.0071 −0.0170 | 5.80 | 27.418 | 13 |
| 71 | O 17 | −0.0200 −0.0001 0.0000 | 2.62 | 11.319 | 13 |
| 72 | O 17 | 0.0015 −0.0199 −0.0000 | 3.19 | 15.447 | 10 |
| 73 | O 21 | −0.0079 −0.0071 −0.0170 | 3.92 | 19.761 | 13 |
| 74 | O 21 | −0.0200 −0.0001 0.0000 | 2.57 | 15.896 | 13 |
| 75 | O 21 | 0.0015 −0.0199 −0.0000 | 5.36 | 24.516 | 13 |
| 76 | O 25 | −0.0079 −0.0071 −0.0170 | 4.53 | 22.237 | 14 |
| 77 | O 25 | −0.0200 −0.0001 0.0000 | 5.06 | 23.955 | 13 |
| 78 | O 25 | 0.0015 −0.0199 −0.0000 | 2.28 | 10.885 | 13 |
| 79 | O 29 | −0.0079 −0.0071 −0.0170 | 3.58 | 16.401 | 10 |
| 80 | O 29 | −0.0200 −0.0001 0.0000 | 4.14 | 16.933 | 12 |
| 81 | O 29 | 0.0015 −0.0199 −0.0000 | 3.65 | 18.474 | 13 |
| 82 | O 33 | −0.0079 −0.0071 −0.0170 | 4.05 | 21.861 | 13 |
| 83 | O 33 | −0.0200 −0.0001 0.0000 | 2.55 | 14.332 | 13 |
| 84 | O 33 | 0.0015 −0.0199 −0.0000 | 2.31 | 13.891 | 12 |
| 85 | O 37 | −0.0079 −0.0071 −0.0170 | 3.59 | 17.454 | 13 |
| 86 | O 37 | −0.0200 −0.0001 0.0000 | 1.77 | 9.284 | 13 |
| 87 | O 37 | 0.0015 −0.0199 −0.0000 | 2.27 | 11.498 | 13 |
| 88 | O 41 | −0.0079 −0.0071 −0.0170 | 4.89 | 24.052 | 13 |
| 89 | O 41 | −0.0200 −0.0001 0.0000 | 6.15 | 31.742 | 13 |
| 90 | O 41 | 0.0015 −0.0199 −0.0000 | 5.47 | 26.396 | 13 |
| 91 | O 45 | −0.0079 −0.0071 −0.0170 | 6.74 | 34.348 | 13 |
| 92 | O 45 | −0.0200 −0.0001 0.0000 | 1.92 | 9.211 | 13 |
| 93 | O 45 | 0.0015 −0.0199 −0.0000 | 1.74 | 8.586 | 14 |
| 94 | O 49 | −0.0079 −0.0071 −0.0170 | 1.44 | 6.428 | 12 |
| 95 | O 49 | −0.0200 −0.0001 0.0000 | 4.33 | 21.102 | 14 |
| 96 | O 49 | 0.0015 −0.0199 −0.0000 | 7.76 | 37.453 | 13 |
| 97 | Al 53 | −0.0079 −0.0071 −0.0170 | 3.42 | 16.971 | 13 |
| 98 | Al 53 | −0.0200 −0.0001 0.0000 | 3.14 | 15.347 | 14 |
| 99 | Al 53 | 0.0015 −0.0199 −0.0000 | 3.41 | 17.291 | 14 |
| 100 | Al 57 | −0.0079 −0.0071 −0.0170 | 5.70 | 27.503 | 14 |
| 101 | Al 57 | −0.0200 −0.0001 0.0000 | 4.34 | 21.362 | 14 |
| 102 | Al 57 | 0.0015 −0.0199 −0.0000 | 2.85 | 14.348 | 14 |
| 103 | Zn 61 | −0.0079 −0.0071 −0.0170 | 2.61 | 14.310 | 13 |
| 104 | Zn 61 | −0.0200 −0.0001 0.0000 | 2.08 | 9.433 | 13 |
| 105 | Zn 61 | 0.0015 −0.0199 −0.0000 | 1.91 | 10.984 | 13 |
| 106 | W 65 | −0.0079 −0.0071 −0.0170 | 10.77 | 51.414 | 13 |
| 107 | W 65 | −0.0200 −0.0001 0.0000 | 12.82 | 59.963 | 12 |
| 108 | W 65 | 0.0015 −0.0199 −0.0000 | 13.06 | 63.057 | 13 |
| 109 | W 69 | −0.0079 −0.0071 −0.0170 | 10.40 | 55.702 | 13 |
| 110 | W 69 | −0.0200 −0.0001 0.0000 | 9.72 | 54.227 | 40 |
| 111 | W 69 | 0.0015 −0.0199 −0.0000 | 12.77 | 64.920 | 14 |
| 112 | W 73 | −0.0079 −0.0071 −0.0170 | 11.25 | 57.424 | 14 |
| 113 | W 73 | −0.0200 −0.0001 0.0000 | 10.81 | 52.527 | 13 |
| 114 | W 73 | 0.0015 −0.0199 −0.0000 | 9.82 | 54.299 | 14 |

## The run that the report quotes

```
DAV:   8    -0.121484387138E+04   -0.12807E-03   -0.11388E-03  1216   0.657E-01    0.255E-01
DAV:   9    -0.121484383616E+04    0.35216E-04   -0.10072E-04  1200   0.115E-01    0.360E-02
DAV:  10    -0.121484383610E+04    0.57276E-07   -0.40689E-05  1152   0.291E-02    0.333E-02
DAV:  11    -0.121484382716E+04    0.89386E-05   -0.18578E-06   576   0.248E-02    0.350E-02
DAV:  12    -0.121484382158E+04    0.55826E-05   -0.43254E-06   608   0.313E-02    0.201E-02
DAV:  13    -0.121484381897E+04    0.26151E-05   -0.26609E-06   488   0.189E-02    0.533E-03
DAV:  14    -0.121484381910E+04   -0.13842E-06   -0.17851E-06   480   0.134E-02
   1 F= -.12148438E+04 E0= -.12148438E+04  d E =-.345650E-12
```

```
  FREE ENERGIE OF THE ION-ELECTRON SYSTEM (eV)
  ---------------------------------------------------
  free  energy   TOTEN  =     -1214.84381910 eV

  energy  without entropy=    -1214.84381910  energy(sigma->0) =    -1214.84381910
 POSITION                                       TOTAL-FORCE (eV/Angst)
 -----------------------------------------------------------------------------------
      3.10599     11.87922      6.10794        -0.008416     -0.011699      0.014595
      8.21582     11.89299      6.10793        -0.012106     -0.011716      0.014641
      3.48661      6.78269      6.09882        -0.007091      0.004403      0.017068
      8.59645      6.79645      6.09881         0.000237      0.006934      0.006421
     10.47328      9.19820      5.87908        -0.017839     -0.013166      0.017885
      5.36344      9.18444      5.87909        -0.014359     -0.013388      0.028493
     10.85391      4.10167      5.86996        -0.015143     -0.007067      0.015638
      5.74407      4.08790      5.86997        -0.026450     -0.020327      0.008237
      2.54402      9.63572      4.62284         0.016429      0.000900     -0.010069
      7.65385      9.64948      4.62284         0.009791      0.005861     -0.013486
      2.92465      4.53918      4.61373         0.009170      0.014521     -0.025960
      8.03448      4.55295      4.61372         0.011243      0.011566     -0.023084
      1.80602     11.02493      2.48472        -0.013861      0.015219      0.018666
      6.91585     11.03869      2.48472        -0.015140      0.022155     -0.002800
      2.18664      5.92839      2.47561         0.001612      0.007640     -0.021321
      7.29648      5.94216      2.47560        -0.008935      0.020560     -0.006349
     11.19844     11.14228      7.60902         0.017742      0.004816      0.009806
      6.08860     11.12852      7.60902         0.018648     -0.003931      0.004453
     11.57906      6.04575      7.59990         0.014047      0.013919      0.011577
      6.46923      6.03199      7.59991        -0.110657      0.232093      0.276698
      1.76525      3.35470      2.48315        -0.018910      0.098731     -0.025382
      6.87509      3.36847      2.48314        -0.031472      0.026237     -0.000713
      1.38462      8.45124      2.49227        -0.038614      0.010158      0.007981
      6.49446      8.46500      2.49226        -0.036651      0.018400      0.007092
      3.43028      4.09669      0.98084         0.095077      0.113175      0.010105
      8.54011      4.11045      0.98084         0.025644      0.013083     -0.007620
      3.04965      9.19322      0.98996         0.007270     -0.009699     -0.002798
      8.15949      9.20699      0.98995         0.003381     -0.010578     -0.003017
      0.51220      2.03224      0.95996         0.171868      0.185015     -0.020771
      5.62204      2.04600      0.95995         0.045891      0.016973      0.003978
      0.13157      7.12877      0.96908         0.032416     -0.014998      0.006036
      5.24141      7.14254      0.96907         0.034358      0.001801      0.005759
      2.77492      9.29606      6.91319        -0.007111     -0.032418      0.002742
      7.88475      9.30983      6.91319        -0.025553     -0.027057      0.006095
      3.15554      4.19953      6.90408        -0.017627     -0.030548     -0.021520
      8.26538      4.21329      6.90407        -0.005737     -0.034566     -0.018208
      4.43078      2.93403      3.64516        -0.005258     -0.000229     -0.004864
      9.54062      2.94779      3.64516        -0.009160      0.004837      0.009608
      4.05015      8.03056      3.65428        -0.004816     -0.003241      0.010551
      9.15999      8.04432      3.65427         0.000199     -0.008547      0.005218
      9.43666     10.52830      2.82865        -0.011008      0.002042      0.012633
      4.32682     10.51453      2.82865        -0.006865      0.006487      0.004838
      9.81729      5.43176      2.81953        -0.005247      0.006426     -0.003242
      4.70745      5.41800      2.81954        -0.020177     -0.003012     -0.004021
     10.95132     11.70327      4.85562         0.007689      0.002333      0.020712
      5.84148     11.68951      4.85563         0.002137      0.002189     -0.003600
     11.33195      6.60674      4.84650         0.002803      0.005743     -0.013949
      6.22211      6.59297      4.84651        -0.001354      0.009193     -0.022381
      9.67873     13.33473      8.43072         0.015903      0.011764     -0.001354
      4.56889     13.32097      8.43072         0.026640     -0.012617      0.001081
     10.05936      8.23820      8.42160         0.005778      0.019215     -0.002524
      4.94952      8.22443      8.42160        -0.375915      0.675390     -0.276546
     11.90696     10.53282      6.01089        -0.004105      0.013616     -0.008024
      6.79712     10.51905      6.01089         0.008339      0.011385     -0.006890
     12.28759      5.43628      6.00177         0.004892     -0.014279      0.005239
      7.17775      5.42252      6.00178        -0.020978      0.011468      0.049542
      3.26724      4.36424      2.84486         0.013635     -0.006225      0.070953
      8.37708      4.37800      2.84485        -0.000454     -0.010330      0.021410
      2.88661      9.46077      2.85397        -0.003008      0.013953      0.006588
      7.99645      9.47454      2.85397         0.009730      0.006997      0.008062
      4.73879      0.52419      0.13890        -0.010461      0.000628     -0.018982
      9.84862      0.53796      0.13890         0.029944      0.036019     -0.002182
      4.35816      5.62073      0.14802         0.032934      0.017991     -0.022108
      9.46799      5.63449      0.14801        -0.047911      0.028350     -0.011441
      4.18058      3.34732      5.50826         0.041186      0.038357      0.017272
      9.29042      3.36109      5.50826         0.035146      0.030509      0.004366
      3.79995      8.44386      5.51738         0.022406      0.027039     -0.034652
      8.90979      8.45762      5.51737         0.039945      0.019620     -0.008867
      1.81736      3.29063      0.41543         0.261916     -1.342664      0.040099
      6.92869      3.28445      0.41539        -0.058930     -0.038689     -0.007502
      1.43822      8.36722      0.42451        -0.052884      0.029959     -0.014152
      6.54806      8.38098      0.42451        -0.048040     -0.007779     -0.010863
     11.33294      1.66557      3.09966         0.006979     -0.071388     -0.119962
      6.22310      1.65180      3.09967         0.014475     -0.053348     -0.002740
     10.95231      6.76210      3.10878        -0.002915     -0.021654      0.016540
      5.84247      6.74834      3.10878         0.023655     -0.040507      0.005267
 -----------------------------------------------------------------------------------
    total drift:                               -0.001040     -0.033917     -0.009908
```

## Frequencies at the wave vectors that the supercell holds, in THz

(0.500, 0.500, 0.000): 1.81 2.29 2.79 2.89 3.15 3.55 4.17 4.22 4.31 4.54 5.09 5.16 5.40 6.12 6.67 7.17 7.29 7.70 8.11 8.48 8.62 8.91 9.09 9.19 9.54 9.75 10.01 10.14 10.63 11.08 11.29 11.50 11.83 12.20 12.63 13.03 13.48 13.98 15.05 16.37 16.70 17.08 17.89 18.66 19.44 20.40 22.16 23.74 23.99 24.74 25.42 25.97 27.69 28.12 29.44 30.88 30.99

(0.500, 0.000, 0.500): 1.89 2.28 2.68 3.00 3.25 3.46 3.89 4.03 4.43 4.66 5.08 5.33 5.68 6.22 6.42 6.70 7.16 7.53 7.67 8.14 8.79 8.88 9.16 9.42 9.73 10.23 10.43 10.69 10.92 11.29 11.46 11.80 12.01 12.16 12.80 12.87 13.53 14.02 15.16 15.89 16.61 17.01 17.84 18.95 19.64 21.41 21.97 22.85 23.32 24.56 24.96 26.61 27.97 28.48 29.65 30.55 31.52

(0.000, 0.500, 0.500): 1.98 2.33 2.50 2.90 3.29 3.34 3.64 4.32 4.52 4.91 5.13 5.46 5.82 6.07 6.27 6.77 7.11 7.44 7.71 7.84 8.43 8.52 8.85 9.26 9.77 9.86 10.10 10.87 11.27 11.51 11.91 12.01 12.31 12.45 12.78 13.06 13.42 14.55 14.62 15.49 16.48 17.29 18.13 18.95 19.68 21.52 22.03 23.08 23.68 24.75 25.63 25.85 26.83 28.10 29.68 30.63 31.85

Further known sources of error: the form of the fit or interpolation.
